# A search under pressure: K3RbV8Ag3AuO24

DFT here is VASP in r²SCAN+rVV10.

P1 at 3.5 GPa, as DFT relaxed it:
P1; a 7.092, b 8.319, c 9.055, α 82.4, β 89.9, γ 77.6
K 0.547 0.815 0.901
K 0.000 0.993 0.495
K 0.500 0.990 0.501
Rb 0.041 0.828 0.909
V 0.643 0.422 0.383
V 0.814 0.728 0.289
V 0.858 0.560 0.649
V 0.689 0.232 0.725
V 0.144 0.419 0.382
V 0.317 0.733 0.291
V 0.358 0.560 0.649
V 0.191 0.235 0.730
Ag 0.398 0.425 0.038
Ag 0.899 0.401 0.037
Ag 0.276 0.118 0.105
Au 0.706 0.102 0.094
O 0.925 0.287 0.693
O 0.814 0.748 0.554
O 0.655 0.392 0.207
O 0.732 0.031 0.736
O 0.578 0.684 0.345
O 0.756 0.942 0.277
O 0.878 0.486 0.404
O 0.691 0.233 0.482
O 0.625 0.494 0.620
O 0.817 0.687 0.119
O 0.678 0.269 0.912
O 0.846 0.592 0.825
O 0.426 0.294 0.689
O 0.308 0.746 0.550
O 0.152 0.384 0.206
O 0.250 0.032 0.744
O 0.076 0.686 0.334
O 0.266 0.941 0.284
O 0.376 0.485 0.403
O 0.190 0.233 0.482
O 0.124 0.494 0.622
O 0.335 0.697 0.117
O 0.179 0.281 0.909
O 0.352 0.598 0.822
K has 6 or 9 O at 2.62–3.05 Å; Rb has 6 O at 2.76–2.81 Å; V has 4 O at 1.62–1.88 Å (and the next at 2.09), not counting longer bonds; Ag has 2 or 6 O at 2.05–2.53 Å; Au has 2 O at 1.97–1.99 Å.

VASP's OSZICAR for P1 at 3.5 GPa, and the stress from its OUTCAR, to which the script adds a correction for the finite basis (the Pulay stress):
       N       E                     dE             d eps       ncg     rms          rms(c)
DAV:   1    -0.501574605115E+03   -0.50157E+03   -0.11590E+01 15312   0.422E+01    0.131E+01
DAV:   2    -0.502582230138E+03   -0.10076E+01   -0.76091E+00 15760   0.549E+01    0.185E+01
DAV:   3    -0.499170442173E+03    0.34118E+01   -0.36951E+00 15000   0.414E+01    0.651E+00
DAV:   4    -0.499132211269E+03    0.38231E-01   -0.52091E-01 16840   0.696E+00    0.520E+00
DAV:   5    -0.499166168952E+03   -0.33958E-01   -0.19529E-01 16288   0.722E+00    0.195E+00
DAV:   6    -0.499124058152E+03    0.42111E-01   -0.74139E-02 16256   0.515E+00    0.979E-01
DAV:   7    -0.499117293440E+03    0.67647E-02   -0.21718E-02 16328   0.249E+00    0.511E-01
DAV:   8    -0.499117575837E+03   -0.28240E-03   -0.66235E-03 16936   0.785E-01    0.421E-01
DAV:   9    -0.499117669253E+03   -0.93416E-04   -0.14956E-03 17112   0.414E-01    0.420E-01
DAV:  10    -0.499117744539E+03   -0.75286E-04   -0.53483E-04 16752   0.185E-01    0.308E-01
DAV:  11    -0.499117779947E+03   -0.35408E-04   -0.48161E-04 16832   0.289E-01    0.248E-01
DAV:  12    -0.499117719168E+03    0.60779E-04   -0.24666E-04 16280   0.169E-01    0.109E-01
DAV:  13    -0.499117706472E+03    0.12697E-04   -0.83980E-05 11984   0.855E-02    0.524E-02
DAV:  14    -0.499117701836E+03    0.46361E-05   -0.37203E-05  8200   0.528E-02
   1 F= -.49911770E+03 E0= -.49911770E+03  d E =-.812089E-32
  in kB      27.09879    27.06410    26.95220     0.00114    -0.02548     0.03078
  external pressure =       27.04 kB  Pullay stress =        0.00 kB

P2 at 3.5 GPa, as DFT relaxed it:
P1; a 7.095, b 8.373, c 9.056, α 81.5, β 89.8, γ 77.6
K 0.541 0.818 0.903
K 0.044 0.817 0.898
K 0.498 0.993 0.495
Rb 0.997 0.993 0.500
V 0.642 0.420 0.381
V 0.812 0.734 0.284
V 0.855 0.560 0.647
V 0.686 0.238 0.734
V 0.141 0.425 0.382
V 0.315 0.727 0.284
V 0.357 0.561 0.650
V 0.188 0.235 0.727
Ag 0.800 0.122 0.107
Ag 0.400 0.404 0.036
Ag 0.897 0.432 0.036
Au 0.212 0.104 0.092
O 0.925 0.291 0.690
O 0.802 0.744 0.543
O 0.653 0.380 0.207
O 0.734 0.034 0.754
O 0.576 0.680 0.330
O 0.754 0.940 0.277
O 0.876 0.483 0.400
O 0.679 0.237 0.488
O 0.623 0.493 0.622
O 0.825 0.703 0.109
O 0.678 0.286 0.910
O 0.844 0.604 0.818
O 0.421 0.296 0.697
O 0.318 0.746 0.548
O 0.154 0.392 0.207
O 0.243 0.033 0.744
O 0.075 0.686 0.336
O 0.266 0.940 0.274
O 0.375 0.490 0.400
O 0.196 0.238 0.486
O 0.121 0.499 0.620
O 0.320 0.693 0.112
O 0.172 0.276 0.913
O 0.346 0.599 0.823
K has 6 or 8 O at 2.62–2.99 Å; Rb has 10 O at 2.69–3.19 Å; V has 4 O at 1.62–1.88 Å (and the next at 2.07), not counting longer bonds; Ag has 3 or 6 O at 2.08–2.56 Å; Au has 2 O at 1.96–1.98 Å.

VASP's OSZICAR for P2 at 3.5 GPa, and the stress from its OUTCAR, to which the script adds a correction for the finite basis (the Pulay stress):
       N       E                     dE             d eps       ncg     rms          rms(c)
DAV:   1    -0.499918352394E+03   -0.49992E+03   -0.88644E+00 15496   0.296E+01    0.128E+01
DAV:   2    -0.500581872170E+03   -0.66352E+00   -0.39678E+00 15848   0.366E+01    0.147E+01
DAV:   3    -0.499007807095E+03    0.15741E+01   -0.17368E+00 15440   0.267E+01    0.878E+00
DAV:   4    -0.499183620395E+03   -0.17581E+00   -0.55219E-01 16128   0.998E+00    0.610E+00
DAV:   5    -0.499019748867E+03    0.16387E+00   -0.34911E-01 16144   0.964E+00    0.300E+00
DAV:   6    -0.499002275605E+03    0.17473E-01   -0.48843E-02 16568   0.323E+00    0.513E-01
DAV:   7    -0.499003040754E+03   -0.76515E-03   -0.18476E-02 17128   0.111E+00    0.673E-01
DAV:   8    -0.499003436097E+03   -0.39534E-03   -0.39752E-03 16752   0.832E-01    0.353E-01
DAV:   9    -0.499003337279E+03    0.98818E-04   -0.14980E-03 17040   0.502E-01    0.198E-01
DAV:  10    -0.499003204096E+03    0.13318E-03   -0.84601E-04 17144   0.266E-01    0.303E-01
DAV:  11    -0.499003226941E+03   -0.22845E-04   -0.62676E-04 16832   0.215E-01    0.170E-01
DAV:  12    -0.499003240070E+03   -0.13130E-04   -0.18931E-04 15408   0.115E-01    0.184E-01
DAV:  13    -0.499003242650E+03   -0.25799E-05   -0.53357E-05  9968   0.650E-02
   1 F= -.49900324E+03 E0= -.49900324E+03  d E =-.573622E-79
  in kB      27.35397    27.71787    27.66362    -0.00629     0.03011    -0.05280
  external pressure =       27.58 kB  Pullay stress =        0.00 kB

S1390 at 3.5 GPa, as DFT relaxed it:
P1; a 7.111, b 7.846, c 9.307, α 98.1, β 91.8, γ 101.9
K 0.240 0.003 0.526
K 0.288 0.173 0.908
K 0.732 0.951 0.043
Rb 0.210 0.846 0.112
V 0.105 0.421 0.621
V 0.434 0.747 0.741
V 0.386 0.584 0.379
V 0.047 0.245 0.279
V 0.601 0.416 0.630
V 0.928 0.741 0.740
V 0.877 0.590 0.381
V 0.556 0.245 0.279
Ag 0.738 0.982 0.471
Ag 0.595 0.535 0.031
Ag 0.787 0.160 0.772
Au 0.961 0.456 0.999
O 0.311 0.294 0.315
O 0.448 0.778 0.487
O 0.111 0.350 0.777
O 0.983 0.031 0.269
O 0.169 0.699 0.692
O 0.494 0.967 0.770
O 0.368 0.486 0.601
O 0.038 0.231 0.507
O 0.119 0.529 0.395
O 0.430 0.694 0.907
O 0.032 0.263 0.095
O 0.407 0.627 0.212
O 0.822 0.322 0.317
O 0.916 0.778 0.507
O 0.584 0.363 0.796
O 0.531 0.030 0.273
O 0.667 0.692 0.697
O 0.970 0.959 0.787
O 0.867 0.487 0.617
O 0.568 0.220 0.526
O 0.614 0.505 0.405
O 0.916 0.668 0.906
O 0.558 0.264 0.103
O 0.864 0.663 0.227
K has 6 or 8 O at 2.47–3.04 Å; Rb has 6 O at 2.67–2.90 Å; V has 4 O at 1.63–1.89 Å (and the next at 2.06), not counting longer bonds; Ag has 4 or 6 O at 2.26–2.68 Å; Au has 2 O at 2.00–2.05 Å.

VASP's OSZICAR for S1390 at 3.5 GPa, and the stress from its OUTCAR, to which the script adds a correction for the finite basis (the Pulay stress):
       N       E                     dE             d eps       ncg     rms          rms(c)
DAV:   1    -0.499486283436E+03   -0.49949E+03   -0.99172E+00 15480   0.340E+01    0.115E+01
DAV:   2    -0.500610576386E+03   -0.11243E+01   -0.58513E+00 15560   0.475E+01    0.162E+01
DAV:   3    -0.497965607900E+03    0.26450E+01   -0.19374E+00 15240   0.327E+01    0.536E+00
DAV:   4    -0.498021535017E+03   -0.55927E-01   -0.46460E-01 16560   0.810E+00    0.193E+00
DAV:   5    -0.497997883268E+03    0.23652E-01   -0.16887E-01 16088   0.614E+00    0.121E+00
DAV:   6    -0.497977207351E+03    0.20676E-01   -0.32457E-02 16448   0.333E+00    0.588E-01
DAV:   7    -0.497976020314E+03    0.11870E-02   -0.18565E-02 17048   0.118E+00    0.572E-01
DAV:   8    -0.497976876727E+03   -0.85641E-03   -0.45682E-03 16936   0.867E-01    0.346E-01
DAV:   9    -0.497976697938E+03    0.17879E-03   -0.19347E-03 16840   0.654E-01    0.246E-01
DAV:  10    -0.497976140965E+03    0.55697E-03   -0.13082E-03 17016   0.471E-01    0.142E-01
DAV:  11    -0.497976186482E+03   -0.45517E-04   -0.99885E-04 16648   0.221E-01    0.803E-02
DAV:  12    -0.497976211141E+03   -0.24659E-04   -0.19441E-04 16152   0.129E-01    0.362E-02
DAV:  13    -0.497976212784E+03   -0.16430E-05   -0.42282E-05 10072   0.840E-02
   1 F= -.49797621E+03 E0= -.49797621E+03  d E =-.601773E-76
  in kB      27.46188    27.45919    27.47829     0.00591     0.23783     0.06541
  external pressure =       27.47 kB  Pullay stress =        0.00 kB

AgAu3 at 3.5 GPa, as DFT relaxed it:
Pm-3m; a 4.063, b 4.063, c 4.063, α 90.0, β 90.0, γ 90.0
Ag 1b 0.500 0.500 0.500
Au 3d 0.500 0.000 0.000
Ag has 12 neighbours at 2.87 Å; Au has 12 neighbours at 2.87 Å.

VASP's OSZICAR for AgAu3 at 3.5 GPa, and the stress from its OUTCAR, to which the script adds a correction for the finite basis (the Pulay stress):
       N       E                     dE             d eps       ncg     rms          rms(c)
DAV:   1    -0.167363356608E+03   -0.16736E+03   -0.17416E+00  7376   0.156E+01    0.560E+00
DAV:   2    -0.167262726903E+03    0.10063E+00   -0.44169E-01  8496   0.128E+01    0.515E+00
DAV:   3    -0.167261396533E+03    0.13304E-02   -0.43747E-02  6432   0.262E+00    0.321E+00
DAV:   4    -0.167261244433E+03    0.15210E-03   -0.68026E-03  7568   0.845E-01    0.122E-01
DAV:   5    -0.167261163231E+03    0.81202E-04   -0.68447E-04  7248   0.531E-01    0.578E-02
DAV:   6    -0.167261182912E+03   -0.19681E-04   -0.72710E-05  8576   0.115E-01    0.164E-02
DAV:   7    -0.167261191243E+03   -0.83314E-05   -0.75655E-06  5936   0.346E-02    0.323E-03
DAV:   8    -0.167261192205E+03   -0.96126E-06   -0.30560E-07  3712   0.824E-03
   1 F= -.16726119E+03 E0= -.16725836E+03  d E =-.566581E-02
  in kB      35.95319    35.95319    35.95319     0.00000     0.00000     0.00000
  external pressure =       35.95 kB  Pullay stress =        0.00 kB

AgAuO2 at 3.5 GPa, as DFT relaxed it:
P21/c; a 5.707, b 3.602, c 5.472, α 90.0, β 105.5, γ 90.0
Ag 2b 0.500 0.500 0.500
Au 2c 0.000 0.500 0.000
O 4e 0.203 0.186 0.279
Ag has 2 O at 2.13 Å; Au has 4 O at 2.00 Å.

VASP's OSZICAR for AgAuO2 at 3.5 GPa, and the stress from its OUTCAR, to which the script adds a correction for the finite basis (the Pulay stress):
       N       E                     dE             d eps       ncg     rms          rms(c)
DAV:   1    -0.161296797618E+03   -0.16130E+03   -0.24433E+00  9520   0.195E+01    0.707E+00
DAV:   2    -0.161287648384E+03    0.91492E-02   -0.16242E-01 10856   0.700E+00    0.397E+00
DAV:   3    -0.161286265685E+03    0.13827E-02   -0.14593E-02 10456   0.178E+00    0.117E+00
DAV:   4    -0.161286354050E+03   -0.88365E-04   -0.15037E-03 10112   0.505E-01    0.140E-01
DAV:   5    -0.161286321726E+03    0.32324E-04   -0.33521E-04 11232   0.235E-01    0.522E-02
DAV:   6    -0.161286337648E+03   -0.15922E-04   -0.30839E-05  7032   0.888E-02    0.274E-02
DAV:   7    -0.161286348227E+03   -0.10580E-04   -0.83175E-06  4720   0.439E-02    0.121E-02
DAV:   8    -0.161286347214E+03    0.10133E-05   -0.22137E-06  3872   0.277E-02
   1 F= -.16128635E+03 E0= -.16128635E+03  d E =-.209235E-31
  in kB      29.61975    30.38378    30.17397     0.00000     0.00000     0.21900
  external pressure =       30.06 kB  Pullay stress =        0.00 kB

VAgO3 at 3.5 GPa, as DFT relaxed it:
Cm; a 17.540, b 3.558, c 7.805, α 90.0, β 104.4, γ 90.0
V 2a 0.179 0.500 0.558
V 2a 0.129 0.000 0.218
V 2a 0.320 0.000 0.440
V 2a 0.367 0.500 0.779
Ag 2a 0.245 0.500 0.044
Ag 2a 0.500 0.500 0.500
Ag 2a 0.047 0.500 0.862
Ag 2a 0.451 0.000 0.133
O 2a 0.347 0.000 0.715
O 2a 0.261 0.000 0.232
O 2a 0.088 0.500 0.589
O 2a 0.376 0.500 0.998
O 2a 0.151 0.500 0.278
O 2a 0.123 0.000 0.999
O 2a 0.189 0.000 0.491
O 2a 0.238 0.500 0.760
O 2a 0.308 0.500 0.500
O 2a 0.034 0.000 0.228
O 2a 0.463 0.500 0.768
O 2a 0.410 0.000 0.409
V has 4 O at 1.65–1.88 Å (and the next at 2.08), not counting longer bonds; Ag has 4 to 6 O at 2.19–2.43 Å.

VASP's OSZICAR for VAgO3 at 3.5 GPa, and the stress from its OUTCAR, to which the script adds a correction for the finite basis (the Pulay stress):
       N       E                     dE             d eps       ncg     rms          rms(c)
DAV:   1    -0.247035114386E+03   -0.24704E+03   -0.67208E+00 14720   0.362E+01    0.114E+01
DAV:   2    -0.251130820081E+03   -0.40957E+01   -0.17358E+01 14776   0.981E+01    0.167E+01
DAV:   3    -0.245480898116E+03    0.56499E+01   -0.35846E+00 14608   0.424E+01    0.476E+00
DAV:   4    -0.245274319201E+03    0.20658E+00   -0.69311E-01 15000   0.110E+01    0.210E+00
DAV:   5    -0.245239575824E+03    0.34743E-01   -0.18286E-01 15344   0.567E+00    0.994E-01
DAV:   6    -0.245232425827E+03    0.71500E-02   -0.55015E-02 14960   0.383E+00    0.460E-01
DAV:   7    -0.245231922299E+03    0.50353E-03   -0.11412E-02 15192   0.137E+00    0.316E-01
DAV:   8    -0.245231485488E+03    0.43681E-03   -0.23833E-03 14648   0.945E-01    0.194E-01
DAV:   9    -0.245231486391E+03   -0.90332E-06   -0.10506E-03 14680   0.529E-01    0.129E-01
DAV:  10    -0.245231333924E+03    0.15247E-03   -0.27510E-04 14952   0.284E-01    0.545E-02
DAV:  11    -0.245231303187E+03    0.30737E-04   -0.13068E-04 13096   0.167E-01    0.113E-02
DAV:  12    -0.245231308485E+03   -0.52982E-05   -0.33914E-05  9328   0.547E-02
   1 F= -.24523131E+03 E0= -.24523131E+03  d E =-.282267E-13
  in kB      25.16123    25.26294    25.03323    -0.00000     0.00000    -0.02531
  external pressure =       25.15 kB  Pullay stress =        0.00 kB

RbV3O8 at 3.5 GPa, as DFT relaxed it:
P21/m; a 4.903, b 8.169, c 7.456, α 90.0, β 95.3, γ 90.0
Rb 2e 0.558 0.750 0.421
V 4f 0.935 0.052 0.192
V 2e 0.567 0.750 0.912
O 4f 0.605 0.094 0.251
O 4f 0.934 0.074 0.662
O 2e 0.658 0.250 0.946
O 2e 0.081 0.250 0.270
O 4f 0.193 0.414 0.006
Rb has 10 O at 2.77–3.10 Å.

VASP's OSZICAR for RbV3O8 at 3.5 GPa, and the stress from its OUTCAR, to which the script adds a correction for the finite basis (the Pulay stress):
       N       E                     dE             d eps       ncg     rms          rms(c)
DAV:   1    -0.284063379312E+03   -0.28406E+03   -0.68011E+00  7438   0.558E+01    0.140E+01
DAV:   2    -0.285484059692E+03   -0.14207E+01   -0.11133E+01  7784   0.825E+01    0.215E+01
DAV:   3    -0.280437542185E+03    0.50465E+01   -0.31332E+00  7176   0.610E+01    0.253E+00
DAV:   4    -0.280435127772E+03    0.24144E-02   -0.81006E-01  7616   0.650E+00    0.253E+00
DAV:   5    -0.280384826419E+03    0.50301E-01   -0.41158E-02  7802   0.301E+00    0.154E+00
DAV:   6    -0.280367153532E+03    0.17673E-01   -0.57144E-02  7840   0.520E+00    0.119E+00
DAV:   7    -0.280362901944E+03    0.42516E-02   -0.15236E-02  7880   0.202E+00    0.695E-01
DAV:   8    -0.280360933107E+03    0.19688E-02   -0.34897E-03  8016   0.929E-01    0.528E-01
DAV:   9    -0.280360339548E+03    0.59356E-03   -0.99926E-03  7624   0.779E-01    0.494E-01
DAV:  10    -0.280360135966E+03    0.20358E-03   -0.11500E-03  7960   0.495E-01    0.145E-01
DAV:  11    -0.280360222849E+03   -0.86883E-04   -0.54245E-04  7976   0.328E-01    0.118E-01
DAV:  12    -0.280360255319E+03   -0.32470E-04   -0.10627E-04  6648   0.958E-02    0.123E-01
DAV:  13    -0.280360278890E+03   -0.23570E-04   -0.55405E-05  5632   0.574E-02    0.132E-01
DAV:  14    -0.280360282516E+03   -0.36260E-05   -0.57638E-06  2976   0.350E-02
   1 F= -.28036028E+03 E0= -.28036028E+03  d E =-.343393E-58
  in kB      26.52682    26.33782    25.52187     0.00000     0.00000     0.19665
  external pressure =       26.13 kB  Pullay stress =        0.00 kB

KVO3 at 3.5 GPa, as DFT relaxed it:
Cmc21; a 6.804, b 8.632, c 8.418, α 90.0, β 90.0, γ 90.0
K 8b 0.767 0.991 0.260
V 4a 0.500 0.788 0.538
V 4a 0.500 0.246 0.522
O 4a 0.500 0.227 0.237
O 4a 0.500 0.772 0.216
O 8b 0.230 0.789 0.981
O 4a 0.500 0.435 0.502
O 4a 0.500 0.978 0.501
K has 11 O at 2.62–3.06 Å; V has 4 O at 1.64–1.89 Å.

VASP's OSZICAR for KVO3 at 3.5 GPa, and the stress from its OUTCAR, to which the script adds a correction for the finite basis (the Pulay stress):
       N       E                     dE             d eps       ncg     rms          rms(c)
DAV:   1    -0.217098757537E+03   -0.21710E+03   -0.48705E+00  6736   0.356E+01    0.841E+00
DAV:   2    -0.217390363472E+03   -0.29161E+00   -0.40080E+00  7088   0.519E+01    0.111E+01
DAV:   3    -0.215853618258E+03    0.15367E+01   -0.10580E+00  6816   0.343E+01    0.128E+00
DAV:   4    -0.215852669213E+03    0.94904E-03   -0.19144E-01  7400   0.397E+00    0.823E-01
DAV:   5    -0.215850850770E+03    0.18184E-02   -0.20597E-02  7264   0.284E+00    0.498E-01
DAV:   6    -0.215848560133E+03    0.22906E-02   -0.45241E-03  6784   0.146E+00    0.138E-01
DAV:   7    -0.215848642507E+03   -0.82374E-04   -0.11145E-03  7016   0.476E-01    0.104E-01
DAV:   8    -0.215848544225E+03    0.98282E-04   -0.19236E-04  6456   0.237E-01    0.407E-02
DAV:   9    -0.215848529547E+03    0.14678E-04   -0.35175E-05  4816   0.843E-02    0.136E-02
DAV:  10    -0.215848527800E+03    0.17470E-05   -0.11363E-05  3464   0.520E-02
   1 F= -.21584853E+03 E0= -.21584853E+03  d E =-.283876E-34
  in kB      27.74753    27.68394    27.64928     0.00000     0.00000     0.00000
  external pressure =       27.69 kB  Pullay stress =        0.00 kB

RbVO3 at 3.5 GPa, as DFT relaxed it:
Pbcm; a 5.014, b 10.995, c 5.574, α 90.0, β 90.0, γ 90.0
Rb 4d 0.436 0.899 0.750
V 4d 0.956 0.662 0.750
O 4c 0.932 0.250 0.500
O 4d 0.086 0.525 0.750
O 4d 0.371 0.152 0.750
Rb has 8 O at 2.77–3.00 Å; V has 4 O at 1.63–1.79 Å.

VASP's OSZICAR for RbVO3 at 3.5 GPa, and the stress from its OUTCAR, to which the script adds a correction for the finite basis (the Pulay stress):
       N       E                     dE             d eps       ncg     rms          rms(c)
DAV:   1    -0.248579583250E+03   -0.24858E+03   -0.43934E+00  6848   0.416E+01    0.922E+00
DAV:   2    -0.248745248221E+03   -0.16566E+00   -0.47671E+00  7344   0.537E+01    0.113E+01
DAV:   3    -0.247174970388E+03    0.15703E+01   -0.13529E+00  7232   0.343E+01    0.233E+00
DAV:   4    -0.247171223523E+03    0.37469E-02   -0.27358E-01  7560   0.379E+00    0.301E+00
DAV:   5    -0.247175907974E+03   -0.46845E-02   -0.30680E-02  7776   0.186E+00    0.403E+00
DAV:   6    -0.247175984011E+03   -0.76037E-04   -0.85122E-03  7776   0.101E+00    0.345E+00
DAV:   7    -0.247176283293E+03   -0.29928E-03   -0.37507E-03  7776   0.504E-01    0.276E+00
DAV:   8    -0.247176217424E+03    0.65869E-04   -0.15699E-03  7776   0.321E-01    0.250E+00
DAV:   9    -0.247176149817E+03    0.67607E-04   -0.60010E-04  7776   0.188E-01    0.229E+00
DAV:  10    -0.247176277729E+03   -0.12791E-03   -0.25316E-04  7536   0.128E-01    0.252E+00
DAV:  11    -0.247175940869E+03    0.33686E-03   -0.40260E-04  7744   0.198E-01    0.168E+00
DAV:  12    -0.247175773508E+03    0.16736E-03   -0.33175E-04  7776   0.145E-01    0.947E-01
DAV:  13    -0.247175728675E+03    0.44832E-04   -0.58539E-05  4936   0.649E-02    0.704E-01
DAV:  14    -0.247175683791E+03    0.44884E-04   -0.12998E-04  6552   0.693E-02    0.340E-01
DAV:  15    -0.247175672692E+03    0.11099E-04   -0.86089E-06  2912   0.513E-02    0.202E-01
DAV:  16    -0.247175667739E+03    0.49533E-05   -0.33977E-05  4056   0.422E-02
   1 F= -.24717567E+03 E0= -.24717567E+03  d E =-.201803E-23
  in kB      29.00890    29.02683    29.01699     0.00000     0.00000    -0.00000
  external pressure =       29.02 kB  Pullay stress =        0.00 kB
